# More states and competing phases in DFT: BaCaPb4Br2O5

DFT here is VASP in r²SCAN+rVV10.

S2, as DFT relaxed it:
Pnma; a 13.300, b 15.158, c 5.950, α 90.0, β 90.0, γ 90.0
Ba 4c 0.987 0.750 0.800
Ca 4c 0.184 0.750 0.319
Pb 8d 0.225 0.615 0.776
Pb 8d 0.068 0.549 0.269
Br 8d 0.866 0.623 0.240
O 8d 0.100 0.644 0.533
O 4c 0.777 0.750 0.803
O 8d 0.382 0.347 0.545
Ba has 7 Br/O at 2.71–3.63 Å; Ca has 7 Br/O at 2.33–3.11 Å; Pb has 3 Br/O at 2.16–2.92 Å.

The relaxation of S2 on the coarser k-mesh, printed by the script:
step    energy/eV  volume/Å³  force/(eV/Å)  pressure/GPa  cycles
   1  -1360.55244   1172.524        0.3552         1.158      10
   2  -1360.58546   1190.358        0.3562         0.818      12
   3  -1360.65962   1199.602        0.0223        -0.042      16

VASP's OSZICAR for S2, on the final 4×2×2 k-mesh:
       N       E                     dE             d eps       ncg     rms          rms(c)
DAV:   1    -0.136083639937E+04   -0.13608E+04   -0.10265E+01 10530   0.166E+01    0.283E+00
DAV:   2    -0.136080289562E+04    0.33504E-01   -0.11388E+00 13005   0.505E+00    0.157E+00
DAV:   3    -0.136079381522E+04    0.90804E-02   -0.17578E-01 12930   0.168E+00    0.124E+00
DAV:   4    -0.136079526062E+04   -0.14454E-02   -0.38276E-02 13110   0.133E+00    0.646E-01
DAV:   5    -0.136079419392E+04    0.10667E-02   -0.24696E-02 12015   0.471E-01    0.285E-01
DAV:   6    -0.136079282300E+04    0.13709E-02   -0.74071E-03 13950   0.401E-01    0.832E-02
DAV:   7    -0.136079295275E+04   -0.12975E-03   -0.25623E-03 11895   0.130E-01    0.517E-02
DAV:   8    -0.136079293792E+04    0.14827E-04   -0.12624E-04  9750   0.661E-02
   1 F= -.13607929E+04 E0= -.13607929E+04  d E =-.194819-115

S3, as DFT relaxed it:
P21/m; a 5.932, b 14.985, c 6.682, α 90.0, β 91.3, γ 90.0
Ba 2e 0.763 0.750 0.474
Ca 2e 0.298 0.750 0.870
Pb 4f 0.764 0.613 0.951
Pb 4f 0.253 0.547 0.635
Br 4f 0.246 0.624 0.234
O 4f 0.026 0.651 0.734
O 2e 0.699 0.750 0.058
O 4f 0.513 0.644 0.706
Ba has 7 Br/O at 2.69–3.81 Å; Ca has 7 Br/O at 2.32–3.10 Å; Pb has 3 Br/O at 2.16–2.92 Å.

The relaxation of S3 on the coarser k-mesh, printed by the script:
step   energy/eV  volume/Å³  force/(eV/Å)  pressure/GPa  cycles
   1  -680.21714    580.966        0.3539         1.197      11
   2  -680.23757    592.633         0.366         0.705      15
   3  -680.27387    593.846        0.0135         -0.02      14

VASP's OSZICAR for S3, on the final 4×4×2 k-mesh:
       N       E                     dE             d eps       ncg     rms          rms(c)
DAV:   1    -0.680348942627E+03   -0.68035E+03   -0.50186E+00  8912   0.162E+01    0.186E+00
DAV:   2    -0.680356167217E+03   -0.72246E-02   -0.55952E-01 11032   0.473E+00    0.112E+00
DAV:   3    -0.680350242033E+03    0.59252E-02   -0.55365E-02 10912   0.148E+00    0.789E-01
DAV:   4    -0.680351035490E+03   -0.79346E-03   -0.13119E-02 11432   0.973E-01    0.318E-01
DAV:   5    -0.680351002793E+03    0.32697E-04   -0.51513E-03 10224   0.353E-01    0.114E-01
DAV:   6    -0.680350941562E+03    0.61230E-04   -0.22576E-03 11992   0.275E-01    0.614E-02
DAV:   7    -0.680350938455E+03    0.31068E-05   -0.39351E-04  9712   0.119E-01    0.230E-02
DAV:   8    -0.680350937483E+03    0.97273E-06   -0.68768E-05  8440   0.467E-02
   1 F= -.68035094E+03 E0= -.68035094E+03  d E =-.609918E-17

S4, as DFT relaxed it:
P-1; a 5.981, b 13.163, c 16.762, α 104.6, β 96.8, γ 90.0
Ba 2i 0.262 0.341 0.233
Ba 2i 0.608 0.159 0.768
Ca 2i 0.744 0.145 0.233
Ca 2i 0.090 0.355 0.767
Pb 2i 0.246 0.060 0.106
Pb 2i 0.676 0.440 0.894
Pb 2i 0.728 0.198 0.044
Pb 2i 0.075 0.179 0.580
Pb 2i 0.852 0.321 0.421
Pb 2i 0.591 0.355 0.639
Pb 2i 0.331 0.145 0.362
Pb 2i 0.800 0.699 0.043
Br 2i 0.803 0.424 0.116
Br 2i 0.226 0.075 0.883
Br 2i 0.161 0.992 0.638
Br 2i 0.894 0.507 0.361
O 2i 0.497 0.195 0.133
O 2i 0.287 0.552 0.235
O 2i 0.395 0.322 0.860
O 2i 0.987 0.178 0.140
O 2i 0.910 0.305 0.867
O 2i 0.632 0.948 0.765
O 2i 0.333 0.261 0.677
O 2i 0.561 0.263 0.331
O 2i 0.843 0.237 0.669
O 2i 0.046 0.240 0.324
Ba has 7 Br/O at 2.67–3.60 Å; Ca has 7 Br/O at 2.33–3.15 Å; Pb has 3 Br/O at 2.16–2.93 Å.

The relaxation of S4 on the coarser k-mesh, printed by the script:
step    energy/eV  volume/Å³  force/(eV/Å)  pressure/GPa  cycles
   1  -1359.93033    1251.83        0.3591         1.017      11
   2  -1359.94293   1271.849        0.3588         0.679      13
   3  -1360.02257   1269.268        0.0456        -0.001      13
   4  -1360.02319   1265.458        0.0481             0      12
   5  -1360.02898   1267.616         0.008        -0.016      12

VASP's OSZICAR for S4, on the final 4×2×2 k-mesh:
       N       E                     dE             d eps       ncg     rms          rms(c)
DAV:   1    -0.136012103365E+04   -0.13601E+04   -0.10357E+01 10410   0.167E+01    0.276E+00
DAV:   2    -0.136011176654E+04    0.92671E-02   -0.11360E+00 12975   0.497E+00    0.154E+00
DAV:   3    -0.136010033578E+04    0.11431E-01   -0.16980E-01 13320   0.172E+00    0.122E+00
DAV:   4    -0.136010081816E+04   -0.48237E-03   -0.29956E-02 13200   0.120E+00    0.665E-01
DAV:   5    -0.136010022747E+04    0.59069E-03   -0.23653E-02 12165   0.531E-01    0.263E-01
DAV:   6    -0.136009908771E+04    0.11398E-02   -0.62888E-03 13575   0.433E-01    0.836E-02
DAV:   7    -0.136009923951E+04   -0.15180E-03   -0.27877E-03 12525   0.142E-01    0.611E-02
DAV:   8    -0.136009919817E+04    0.41344E-04   -0.16362E-04 10290   0.841E-02    0.266E-02
DAV:   9    -0.136009919083E+04    0.73339E-05   -0.10699E-04  9135   0.377E-02
   1 F= -.13600992E+04 E0= -.13600992E+04  d E =-.129303E-98

F2, as DFT relaxed it:
P-1; a 5.964, b 13.185, c 16.844, α 104.7, β 97.1, γ 90.1
Ba 2i 0.778 0.592 0.233
Ba 2i 0.117 0.908 0.767
Ca 2i 0.259 0.395 0.233
Ca 2i 0.598 0.104 0.766
Pb 2i 0.760 0.310 0.106
Pb 2i 0.187 0.190 0.892
Pb 2i 0.246 0.448 0.044
Pb 2i 0.716 0.053 0.955
Pb 2i 0.578 0.927 0.579
Pb 2i 0.369 0.570 0.420
Pb 2i 0.096 0.103 0.638
Pb 2i 0.845 0.395 0.360
Br 2i 0.301 0.674 0.116
Br 2i 0.715 0.827 0.882
Br 2i 0.649 0.740 0.637
Br 2i 0.382 0.753 0.355
O 2i 0.012 0.445 0.132
O 2i 0.782 0.803 0.236
O 2i 0.905 0.071 0.858
O 2i 0.503 0.429 0.141
O 2i 0.421 0.056 0.867
O 2i 0.121 0.699 0.766
O 2i 0.839 0.009 0.676
O 2i 0.077 0.512 0.330
O 2i 0.349 0.986 0.668
O 2i 0.562 0.490 0.323
Ba has 7 Br/O at 2.67–3.67 Å; Ca has 7 Br/O at 2.33–3.15 Å; Pb has 3 Br/O at 2.16–2.92 Å.

The relaxation of F2 on the coarser k-mesh, printed by the script:
step    energy/eV  volume/Å³  force/(eV/Å)  pressure/GPa  cycles
   1  -1359.85809   1254.048        0.3649         1.015      10
   2  -1359.86896   1273.184        0.3661         0.719      13
   3  -1359.95514   1270.654        0.0291        -0.005      14

VASP's OSZICAR for F2, on the final 4×2×2 k-mesh:
       N       E                     dE             d eps       ncg     rms          rms(c)
DAV:   1    -0.136004758059E+04   -0.13600E+04   -0.10309E+01 10395   0.166E+01    0.276E+00
DAV:   2    -0.136003641880E+04    0.11162E-01   -0.11471E+00 13035   0.504E+00    0.155E+00
DAV:   3    -0.136002499612E+04    0.11423E-01   -0.17295E-01 13065   0.173E+00    0.122E+00
DAV:   4    -0.136002561586E+04   -0.61974E-03   -0.32146E-02 13275   0.122E+00    0.669E-01
DAV:   5    -0.136002508896E+04    0.52690E-03   -0.23863E-02 11970   0.542E-01    0.270E-01
DAV:   6    -0.136002387188E+04    0.12171E-02   -0.64889E-03 13695   0.439E-01    0.867E-02
DAV:   7    -0.136002401582E+04   -0.14394E-03   -0.29109E-03 12420   0.147E-01    0.622E-02
DAV:   8    -0.136002397411E+04    0.41704E-04   -0.16621E-04 10395   0.838E-02    0.268E-02
DAV:   9    -0.136002396862E+04    0.54955E-05   -0.11561E-04  9180   0.395E-02
   1 F= -.13600240E+04 E0= -.13600240E+04  d E =-.683722-103

S20, as DFT relaxed it:
P1; a 8.807, b 9.038, c 16.317, α 103.9, β 103.8, γ 96.1
Ba 0.468 0.016 0.743
Ba 0.013 0.488 0.265
Ba 0.969 0.517 0.741
Ba 0.509 0.982 0.259
Ca 0.718 0.645 0.137
Ca 0.040 0.911 0.261
Ca 0.925 0.085 0.747
Ca 0.546 0.411 0.257
Pb 0.655 0.714 0.613
Pb 0.438 0.572 0.751
Pb 0.833 0.793 0.397
Pb 0.205 0.590 0.546
Pb 0.285 0.921 0.460
Pb 0.082 0.723 0.063
Pb 0.395 0.795 0.947
Pb 0.782 0.858 0.883
Pb 0.155 0.214 0.612
Pb 0.335 0.291 0.394
Pb 0.711 0.078 0.543
Pb 0.780 0.418 0.458
Pb 0.584 0.216 0.060
Pb 0.906 0.285 0.949
Pb 0.196 0.157 0.126
Pb 0.275 0.358 0.883
Br 0.055 0.831 0.635
Br 0.440 0.683 0.373
Br 0.367 0.573 0.120
Br 0.165 0.984 0.887
Br 0.559 0.314 0.624
Br 0.944 0.189 0.372
Br 0.785 0.984 0.111
Br 0.677 0.515 0.940
O 0.177 0.473 0.644
O 0.262 0.222 0.749
O 0.295 0.034 0.358
O 0.420 0.718 0.645
O 0.071 0.782 0.369
O 0.247 0.311 0.260
O 0.196 0.937 0.164
O 0.262 0.586 0.847
O 0.980 0.670 0.161
O 0.511 0.831 0.848
O 0.683 0.969 0.645
O 0.768 0.722 0.749
O 0.793 0.534 0.358
O 0.923 0.214 0.641
O 0.568 0.277 0.363
O 0.752 0.811 0.265
O 0.711 0.414 0.163
O 0.769 0.084 0.846
O 0.458 0.172 0.153
O 0.006 0.330 0.847
Ba has 6 to 8 Br/O at 2.63–3.82 Å; Ca has 6 or 7 Br/O at 2.20–3.20 Å; Pb has 3 or 6 Br/O at 2.12–3.48 Å.

The relaxation of S20 on the coarser k-mesh, printed by the script:
step    energy/eV  volume/Å³  force/(eV/Å)  pressure/GPa  cycles
   1  -1359.65793   1190.939        0.4377         1.055      10
   2  -1359.66492   1207.111        0.4651          0.79      12
   3  -1359.73828   1214.649        0.2944        -0.168      14
   4  -1359.75396   1202.251        0.1031        -0.075      12
   5  -1359.76342   1205.601        0.0177         0.009      13

VASP's OSZICAR for S20, on the final 3×3×2 k-mesh:
       N       E                     dE             d eps       ncg     rms          rms(c)
DAV:   1    -0.135983449083E+04   -0.13598E+04   -0.10163E+01  8790   0.163E+01    0.296E+00
DAV:   2    -0.135977681457E+04    0.57676E-01   -0.11759E+00 10770   0.547E+00    0.154E+00
DAV:   3    -0.135977158255E+04    0.52320E-02   -0.21578E-01 10770   0.178E+00    0.126E+00
DAV:   4    -0.135977328154E+04   -0.16990E-02   -0.46943E-02 11010   0.143E+00    0.670E-01
DAV:   5    -0.135977227179E+04    0.10097E-02   -0.26853E-02  9855   0.512E-01    0.343E-01
DAV:   6    -0.135977018490E+04    0.20869E-02   -0.79466E-03 11685   0.451E-01    0.103E-01
DAV:   7    -0.135977034399E+04   -0.15908E-03   -0.36951E-03 10290   0.155E-01    0.569E-02
DAV:   8    -0.135977034050E+04    0.34871E-05   -0.20589E-04  9105   0.728E-02    0.341E-02
DAV:   9    -0.135977032401E+04    0.16493E-04   -0.78872E-05  6885   0.440E-02    0.131E-02
DAV:  10    -0.135977032140E+04    0.26068E-05   -0.21034E-05  4770   0.269E-02
   1 F= -.13597703E+04 E0= -.13597703E+04  d E =-.209444E-66

S25, as DFT relaxed it:
P-1; a 7.384, b 8.097, c 12.233, α 103.0, β 96.6, γ 113.1
Ba 2i 0.433 0.733 0.865
Ca 1b 0.000 0.000 0.500
Ca 1a 0.000 0.000 0.000
Pb 2i 0.388 0.778 0.515
Pb 2i 0.811 0.106 0.741
Pb 2i 0.946 0.726 0.745
Pb 2i 0.353 0.136 0.788
Br 2i 0.790 0.598 0.378
Br 2i 0.794 0.600 0.998
O 2i 0.703 0.006 0.538
O 2i 0.041 0.978 0.681
O 2i 0.225 0.937 0.895
O 2i 0.778 0.873 0.825
O 2i 0.443 0.913 0.702
Ba has 5 Br/O at 2.51–3.46 Å; Ca has 6 Br/O at 2.26–2.98 Å; Pb has 3 or 4 O at 2.19–2.46 Å.

The relaxation of S25 on the coarser k-mesh, printed by the script:
step   energy/eV  volume/Å³  force/(eV/Å)  pressure/GPa  cycles
   1  -679.85578     633.04        0.4224         1.026      11
   2   -679.8527    645.763        0.4087         0.557      15
   3  -679.91472     638.14         0.032         0.018      13

VASP's OSZICAR for S25, on the final 4×3×2 k-mesh:
       N       E                     dE             d eps       ncg     rms          rms(c)
DAV:   1    -0.680017611130E+03   -0.68002E+03   -0.50861E+00  6128   0.162E+01    0.241E+00
DAV:   2    -0.679923102965E+03    0.94508E-01   -0.66893E-01  7408   0.689E+00    0.110E+00
DAV:   3    -0.679926208897E+03   -0.31059E-02   -0.17901E-01  7672   0.217E+00    0.102E+00
DAV:   4    -0.679930439564E+03   -0.42307E-02   -0.54792E-02  7800   0.211E+00    0.568E-01
DAV:   5    -0.679926092457E+03    0.43471E-02   -0.18626E-02  7032   0.724E-01    0.313E-01
DAV:   6    -0.679924680769E+03    0.14117E-02   -0.93940E-03  8248   0.531E-01    0.720E-02
DAV:   7    -0.679924819983E+03   -0.13921E-03   -0.21419E-03  7072   0.182E-01    0.512E-02
DAV:   8    -0.679924809485E+03    0.10499E-04   -0.17071E-04  6840   0.953E-02    0.345E-02
DAV:   9    -0.679924797411E+03    0.12074E-04   -0.11689E-04  5704   0.697E-02    0.175E-02
DAV:  10    -0.679924794604E+03    0.28071E-05   -0.17955E-05  3944   0.342E-02
   1 F= -.67992479E+03 E0= -.67992479E+03  d E =-.776140E-71

CaPb2Br2O2, as DFT relaxed it:
C2/m; a 12.823, b 3.900, c 8.095, α 90.0, β 124.4, γ 90.0
Ca 2c 0.000 0.000 0.500
Pb 4i 0.685 0.500 0.275
Br 4i 0.925 0.500 0.189
O 4i 0.804 0.000 0.434
Ca has 6 Br/O at 2.25–2.89 Å; Pb has 3 O at 2.28–2.36 Å.

The relaxation of CaPb2Br2O2 on the coarser k-mesh, printed by the script:
step   energy/eV  volume/Å³  force/(eV/Å)  pressure/GPa  cycles
   1   -173.0876    176.559        0.0825        -1.063      10
   2  -173.10676    173.035         0.081        -0.782      11
   3   -173.1272    165.399         0.025         0.369      12
   4  -173.12941    166.904        0.0101         0.064      12

VASP's OSZICAR for CaPb2Br2O2, on the final 6×4×4 k-mesh:
       N       E                     dE             d eps       ncg     rms          rms(c)
DAV:   1    -0.173248701036E+03   -0.17325E+03   -0.22383E+00  7384   0.222E+01    0.225E+00
DAV:   2    -0.173130854216E+03    0.11785E+00   -0.47918E-01  7976   0.106E+01    0.593E-01
DAV:   3    -0.173130796452E+03    0.57765E-04   -0.78961E-02  7016   0.189E+00    0.389E-01
DAV:   4    -0.173130007041E+03    0.78941E-03   -0.18691E-02  8496   0.129E+00    0.297E-01
DAV:   5    -0.173129399175E+03    0.60787E-03   -0.44568E-03  7936   0.933E-01    0.996E-02
DAV:   6    -0.173129458257E+03   -0.59082E-04   -0.66494E-04  6800   0.181E-01    0.423E-02
DAV:   7    -0.173129438189E+03    0.20068E-04   -0.14458E-04  8152   0.106E-01    0.207E-02
DAV:   8    -0.173129441258E+03   -0.30691E-05   -0.18665E-05  7057   0.322E-02    0.793E-03
DAV:   9    -0.173129440818E+03    0.43973E-06   -0.13990E-06  3456   0.149E-02
   1 F= -.17312944E+03 E0= -.17312944E+03  d E =-.502027E-26

Ba2Br2O, as DFT relaxed it:
Ibam; a 7.173, b 13.139, c 6.580, α 90.0, β 90.0, γ 90.0
Ba 8j 0.687 0.401 0.500
Br 8j 0.656 0.147 0.500
O 4a 0.000 0.000 0.250
Ba has 7 Br/O at 2.49–3.54 Å.

The relaxation of Ba2Br2O on the coarser k-mesh, printed by the script:
step   energy/eV  volume/Å³  force/(eV/Å)  pressure/GPa  cycles
   1  -200.66927    317.959        0.0545        -0.616      12
   2  -200.68654    311.633        0.0577        -0.041      13
   3  -200.69176    310.076        0.0116        -0.006      11

VASP's OSZICAR for Ba2Br2O, on the final 4×4×4 k-mesh:
       N       E                     dE             d eps       ncg     rms          rms(c)
DAV:   1    -0.200703678499E+03   -0.20070E+03   -0.25440E+00  2544   0.102E+01    0.126E+00
DAV:   2    -0.200700282829E+03    0.33957E-02   -0.16858E-01  3360   0.375E+00    0.918E-01
DAV:   3    -0.200693914729E+03    0.63681E-02   -0.75043E-02  2992   0.119E+00    0.371E-01
DAV:   4    -0.200692813207E+03    0.11015E-02   -0.35147E-02  3272   0.113E+00    0.282E-01
DAV:   5    -0.200692093944E+03    0.71926E-03   -0.57281E-03  2984   0.428E-01    0.806E-02
DAV:   6    -0.200692145361E+03   -0.51416E-04   -0.60345E-04  3200   0.160E-01    0.582E-02
DAV:   7    -0.200692149950E+03   -0.45892E-05   -0.95656E-05  3088   0.626E-02    0.185E-02
DAV:   8    -0.200692148422E+03    0.15276E-05   -0.70506E-05  2752   0.495E-02    0.801E-03
DAV:   9    -0.200692148279E+03    0.14368E-06   -0.12916E-05  2344   0.293E-02
   1 F= -.20069215E+03 E0= -.20069215E+03  d E =-.582380E-17

CaPbO2, as DFT relaxed it:
R-3; a 12.643, b 12.643, c 8.500, α 90.0, β 90.0, γ 120.0
Ca 18f 0.891 0.633 0.336
Pb 18f 0.122 0.950 0.319
O 18f 0.246 0.337 0.495
O 18f 0.803 0.856 0.826
Ca has 6 O at 2.34–2.58 Å; Pb has 3 O at 2.20–2.47 Å.

The relaxation of CaPbO2 on the coarser k-mesh, printed by the script:
step   energy/eV  volume/Å³  force/(eV/Å)  pressure/GPa  cycles
   1  -525.57386    400.211        0.1218        -1.389       8
   2  -525.61286     392.26         0.118         0.139      15
   3  -525.61837    392.267         0.011        -0.059      12

VASP's OSZICAR for CaPbO2, on the final 4×4×4 k-mesh:
       N       E                     dE             d eps       ncg     rms          rms(c)
DAV:   1    -0.525612147834E+03   -0.52561E+03   -0.47113E+00  5656   0.170E+01    0.177E+00
DAV:   2    -0.525631819394E+03   -0.19672E-01   -0.44012E-01  6992   0.419E+00    0.142E+00
DAV:   3    -0.525630707871E+03    0.11115E-02   -0.21567E-02  6944   0.110E+00    0.113E+00
DAV:   4    -0.525630953360E+03   -0.24549E-03   -0.11639E-02  6936   0.875E-01    0.277E-01
DAV:   5    -0.525631155107E+03   -0.20175E-03   -0.14181E-03  6368   0.359E-01    0.511E-02
DAV:   6    -0.525631168917E+03   -0.13810E-04   -0.27223E-04  6720   0.112E-01    0.309E-02
DAV:   7    -0.525631168005E+03    0.91196E-06   -0.34185E-05  4128   0.643E-02
   1 F= -.52563117E+03 E0= -.52563117E+03  d E =-.376240-101
